# A search for the first reaction for F1-1: LiLaYGe3Se9Cl

Its self-consistent runs, the preliminary ones and those for corrections included. Energies and band edges depend on the cutoff and k-points, and different programs and functionals share no zero
| Program | Functional | Cutoff (eV) | Cell | Å³/atom | k-points | Energy (eV) | Pressure (GPa) | Largest force (eV/Å) |
| --- | --- | --- | --- | --- | --- | --- | --- | --- |
| VASP | r2scan+rvv10 (spin) | 500 | La2Cl6 | 26.934 | 9 | −115.72339 |  | 0.0185 |
| VASP | r2scan+rvv10 | 600 | La2Cl6 | 26.326 | 9 | −115.74468 | 0.007 | 0.0037 |
| VASP | r2scan+rvv10 | 600 | La2Cl6 | 26.326 | 16 | −115.74474 | 0.091 | 0.0021 |
| VASP | r2scan+rvv10 (spin) | 500 | Li1Cl1 | 16.998 | 10 | −14.03082 |  | 0.0000 |
| VASP | r2scan+rvv10 | 600 | Li1Cl1 | 16.451 | 10 | −14.03993 | −0.006 | 0.0000 |
| VASP | r2scan+rvv10 | 600 | Li1Cl1 | 16.451 | 35 | −14.04104 | 0.012 | 0.0000 |
| VASP | r2scan+rvv10 (spin) | 500 | Ge2Se4 | 28.101 | 6 | −85.32392 |  | 0.0146 |
| VASP | r2scan+rvv10 | 600 | Ge2Se4 | 28.296 | 5 | −85.18524 | 0.009 | 0.0044 |
| VASP | r2scan+rvv10 | 600 | Ge2Se4 | 28.296 | 18 | −85.31183 | −0.188 | 0.1117 |
| VASP | r2scan+rvv10 (spin) | 500 | La2Y6Se12 | 27.485 | 6 | −393.85164 |  | 0.0725 |
| VASP | r2scan+rvv10 | 600 | La2Y6Se12 | 27.015 | 5 | −393.87517 | −0.002 | 0.0133 |
| VASP | r2scan+rvv10 | 600 | La2Y6Se12 | 27.015 | 18 | −393.91527 | −0.002 | 0.0224 |
| VASP | r2scan+rvv10 (spin) | 500 | La6Li2Ge2Se14 | 25.807 | 4 | −451.52293 |  | 0.0803 |
| VASP | r2scan+rvv10 | 600 | La6Li2Ge2Se14 | 25.298 | 4 | −451.55085 | 0.078 | 0.0029 |
| VASP | r2scan+rvv10 | 600 | La6Li2Ge2Se14 | 25.298 | 9 | −451.56364 | 0.381 | 0.0051 |
| VASP | r2scan+rvv10 (spin) | 500 | La4Se8 | 26.303 | 8 | −254.73332 |  | 0.0760 |
| VASP | r2scan+rvv10 | 600 | La4Se8 | 26.010 | 8 | −254.74907 | −0.014 | 0.0143 |
| VASP | r2scan+rvv10 | 600 | La4Se8 | 26.010 | 26 | −254.75082 | 0.014 | 0.0294 |
| VASP | r2scan+rvv10 | 600 | La4Se8 | 26.010 | 25 | −254.75061 | 0.011 | 0.0352 |
| VASP | r2scan+rvv10 (spin) | 500 | Y4Se8 | 23.228 | 10 | −215.67572 |  | 0.1321 |
| VASP | r2scan+rvv10 | 600 | Y4Se8 | 22.989 | 10 | −215.69891 | −0.008 | 0.0082 |
| VASP | r2scan+rvv10 | 600 | Y4Se8 | 22.989 | 36 | −215.71187 | −0.004 | 0.0203 |
| VASP | r2scan+rvv10 | 600 | Y4Se8 | 22.989 | 25 | −215.70606 | 0.002 | 0.0416 |
| VASP | r2scan+rvv10 (spin) | 500 | Y4Se3O4 | 17.963 | 12 | −180.55319 |  | 0.2626 |
| VASP | r2scan+rvv10 | 600 | Y4Se3O4 | 17.869 | 8 | −180.38340 | −0.066 | 0.0361 |
| VASP | r2scan+rvv10 | 600 | Y4Se3O4 | 17.869 | 28 | −180.50711 | −0.209 | 0.3655 |
| VASP | r2scan+rvv10 | 600 | Y4Se3O4 | 17.849 | 28 | −180.53304 | −0.005 | 0.0088 |
| VASP | r2scan+rvv10 (spin) | 500 | Ge16Se36 | 31.904 | 3 | −738.60882 |  | 0.1357 |
| VASP | r2scan+rvv10 | 600 | Ge16Se36 | 29.259 | 3 | −738.99591 | 0.030 | 0.0141 |
| VASP | r2scan+rvv10 | 600 | Ge16Se36 | 29.259 | 8 | −739.07980 | 0.030 | 0.0330 |
| VASP | r2scan+rvv10 (spin) | 500 | La20Se38 | 26.755 | 3 | −1244.70355 |  | 0.1592 |
| VASP | r2scan+rvv10 | 600 | La20Se38 | 26.457 | 3 | −1244.79719 | −0.021 | 0.0290 |
| VASP | r2scan+rvv10 | 600 | La20Se38 | 26.457 | 10 | −1244.81067 | 0.043 | 0.0290 |
| VASP | r2scan+rvv10 | 600 | La20Se38 | 26.457 | 6 | −1244.81123 | 0.069 | 0.0279 |
| VASP | r2scan+rvv10 (spin) | 500 | Y8Se8O4 | 22.017 | 6 | −353.42293 |  | 0.0895 |
| VASP | r2scan+rvv10 | 600 | Y8Se8O4 | 21.783 | 5 | −353.39299 | 0.004 | 0.0146 |
| VASP | r2scan+rvv10 | 600 | Y8Se8O4 | 21.783 | 20 | −353.46592 | −0.044 | 0.0260 |
| VASP | r2scan+rvv10 (spin) | 500 | Y2Se1O2 | 17.296 | 12 | −83.17405 |  | 0.0802 |
| VASP | r2scan+rvv10 | 600 | Y2Se1O2 | 17.179 | 9 | −83.16589 | 0.050 | 0.0071 |
| VASP | r2scan+rvv10 | 600 | Y2Se1O2 | 17.179 | 38 | −83.17964 | −0.006 | 0.0084 |
